# Excerpts of the magnetic runs: AlCrGaAgBr8O (part 3 of 3)

These runs are our DFT code's, and start from VASP's structure. Unless another functional is named they are based on r²SCAN, with a Hubbard U where the polymorph has one.

The nominal charges in AlCrGaAgBr8O are Al +3, Cr +3, Ga +3, Ag +1, Br -1 and O -2.

Peaks in that Monte Carlo, polymorph S89
spins  peak of m's variance (K)  maximum of smoothed C (K)  its height (k_B a spin)
512    1.85                      2.41                       1.39
1440   2.95                      2.24                       1.29
3584   2.65                      2.59                       1.69
peak of m's variance for 8 sets of couplings drawn from the fit's errors, each cooled through half as many temperatures, 512 spins (K): 2.53, 2.55, 2.46, 2.53, 2.48, 2.21, 2.54, 2.63
their standard deviation (K): 0.12
m at the lowest temperature (0.575 K), from the smallest cell to the largest: 0.953, 0.715, 0.541
the largest cell's strongest wavevector at the 23 temperatures below the peak: 0 0.25 0 at 20; 0 0.125 0 at 2; 0 0.375 0 at 1
its highest m there: 0.541, too low to establish an order with one wavevector

Our DFT code, high-frequency dielectric tensor by linear response in HSE06, polymorph S89, and the hybrid's share of exact exchange
  3.322    0.173    0.000
  0.173    3.053   -0.071
  0.000   -0.071    2.933
3 / trace = 3 / 9.308 = 0.322
Our DFT code warned that the k-mesh looks too coarse for this response.

On the structure relaxed in r2SCAN+EpsX+D4, polymorph S89 (52 atoms, P1, 30.278 Å³ an atom). The gaps are between the points of a coarse k-mesh, and so are upper limits
method and order                E (eV)         gap (eV)  net moment (μB)  moments (μB)
r2SCAN+EpsX+D4, lowest order    -152934.60263  4.429     0.0              Cr +2.53,+2.53,-2.55,-2.51
r2SCAN+EpsX+D4, parallel spins  -152934.60272  4.369     12.0             Cr +2.53,+2.53,+2.55,+2.51
HSE06+D4, lowest order          -152617.88615  2.831     0.0              Cr +2.50,+2.50,-2.52,-2.48

The lowest order's own cell after that relaxation, and its moments over 0.3 μB, polymorph S89
a =   7.7167  -0.0100  -0.0230  (Å; length 7.717)
b =   1.4895  14.2516  -0.0166  (Å; length 14.329)
c =   1.4821   5.8982  14.3049  (Å; length 15.544)
element  fractional position   moment (μB)
Cr       0.3413 0.8933 0.8679  +2.53
Cr       0.6103 0.1071 0.8093  +2.53
Cr       0.8422 0.8930 0.3677  -2.55
Cr       0.1112 0.1067 0.3091  -2.51

Starting structure, polymorph S96, as r²SCAN+rVV10 relaxed it
atoms  volume (Å³ an atom)
52     29.069

Our DFT code, linear response in r²SCAN+U, polymorph S96, in a first state, with U in = Cr 4.0 eV, cell repeated 1×1×1
Crystal: 52 atoms, lattice volume = 1511.605 Å³
Cr (atom 8 and its equivalents): n₀ = 4.4186, χ₀ = -0.3114 eV⁻¹, χ = -0.1454 eV⁻¹, U = 3.668 eV
Cr (atom 9 and its equivalents): n₀ = 4.4116, χ₀ = -0.3128 eV⁻¹, χ = -0.1457 eV⁻¹, U = 3.666 eV
Cr (atom 10 and its equivalents): n₀ = 4.4047, χ₀ = -0.3115 eV⁻¹, χ = -0.1456 eV⁻¹, U = 3.656 eV
Cr (atom 11 and its equivalents): n₀ = 4.4264, χ₀ = -0.3134 eV⁻¹, χ = -0.1455 eV⁻¹, U = 3.681 eV

Our DFT code, linear response in r²SCAN+U, polymorph S96, in the lowest state of the search below, with U in = Cr 3.67 eV, cell repeated 1×1×1
Crystal: 52 atoms, lattice volume = 1511.605 Å³
Cr (atom 8 and its equivalents): n₀ = 4.4259, χ₀ = -0.3156 eV⁻¹, χ = -0.1466 eV⁻¹, U = 3.654 eV
Cr (atom 9 and its equivalents): n₀ = 4.4188, χ₀ = -0.3170 eV⁻¹, χ = -0.1469 eV⁻¹, U = 3.653 eV
Cr (atom 10 and its equivalents): n₀ = 4.4120, χ₀ = -0.3155 eV⁻¹, χ = -0.1468 eV⁻¹, U = 3.643 eV
Cr (atom 11 and its equivalents): n₀ = 4.4337, χ₀ = -0.3178 eV⁻¹, χ = -0.1468 eV⁻¹, U = 3.667 eV

U by element, polymorph S96. The U used comes from the state before the last search, as the mean over that element's sites, and the last column is how far it moves when recalculated in that search's lowest state
element  U used (eV)  from             change (eV)
Cr       3.67         linear response  -0.02

Occupation-matrix control in r²SCAN+U, polymorph S96, Cr with 3 electrons: 12 of 12 starts converged, and the lowest 10 end within 1 meV an ion of each other
above lowest (eV an ion)  gap (eV)  moments (μB)
0.0000                    1.40      Cr |m| 2.59 to 2.66

Our DFT code, U-ramping in r²SCAN+U, polymorph S96 (some columns)
ramp step   1: up U = 0.0000 eV  F+E_penalty+E_count = -152965.78607142 eV  (n_scf = 19, accepted)
ramp step   2: up U = 0.2500 eV  F+E_penalty+E_count = -152965.22047926 eV  (n_scf = 11, accepted)
ramp step   3: up U = 0.5000 eV  F+E_penalty+E_count = -152964.65877127 eV  (n_scf = 11, accepted)
ramp step   4: up U = 1.0000 eV  F+E_penalty+E_count = -152963.54696222 eV  (n_scf = 11, accepted)
ramp step   5: up U = 1.5000 eV  F+E_penalty+E_count = -152962.45060984 eV  (n_scf = 11, accepted)
ramp step   6: up U = 2.2500 eV  F+E_penalty+E_count = -152960.83522285 eV  (n_scf = 12, accepted)
ramp step   7: up U = 3.0000 eV  F+E_penalty+E_count = -152959.25543841 eV  (n_scf = 12, accepted)
ramp step   8: up U = 3.6700 eV  F+E_penalty+E_count = -152957.87534362 eV  (n_scf = 13, accepted)

The routes to the ground state at that U, polymorph S96. Each is named for its start, which the run is free to leave. The fillings tried have the nominal charge's count of electrons, or one within an electron of it. Where none of them beat the state that the search began with, an element's lowest filling is that state's
route                          E (eV)         gap (eV)  moments (μB)
lowest of all                  -152957.87534  1.398     Cr +2.63,+2.62,+2.59,+2.66
each element's lowest filling  -152957.87534  1.399     Cr +2.63,+2.62,+2.59,+2.66
Our code's search              -152957.87534  1.399     Cr +2.63,+2.62,+2.59,+2.66
U-ramping                      -152957.87534  1.398     Cr +2.63,+2.62,+2.59,+2.66

Unlike fillings after relaxation of the cell and atoms in r²SCAN+U+D4, polymorph S96. The spin orders are calculated on filling 1
state      atoms  volume (Å³ an atom)  space group  E (eV)         gap (eV)  moments (μB)
filling 1  52     29.852               P1           -152962.84089  1.255     Cr +2.67,+2.66,+2.64,+2.70
filling 2  52     29.775               P1           -152957.78323  1.301     Cr +0.96,+0.96,+0.95,+0.98

The same in HSE06+D4, polymorph S96
state      E (eV)         gap (eV)  moments (μB)
filling 1  -152617.75236  2.52      Cr +2.56,+2.55,+2.53,+2.58
filling 2  -152613.28335  2.924     Cr +0.87,+0.87,+0.86,+0.88

The primitive cell to which the supercells and wavevectors below refer, and its spins, polymorph S96
a =   7.6742  -0.0058   0.0033  (Å; length 7.674)
b =   3.0957   7.8742   0.0143  (Å; length 8.461)
c =   0.2904   4.1979  25.6878  (Å; length 26.030)
element  fractional position   moment (μB)
Cr       0.6672 0.4201 0.4503  +2.67
Cr       0.8203 0.5849 0.0477  +2.66
Cr       0.1533 0.4189 0.9469  +2.64
Cr       0.3084 0.5794 0.5435  +2.70

Collinear spin orders in r²SCAN+U, polymorph S96: the lowest 14 of 33, each against parallel spins in its own supercell (rows of the matrix on the primitive cell)
supercell    spins     above parallel (meV a primitive cell)  gap (eV)
100/020/001  udduduud  -0.930                                 1.36
100/020/001  uuuudddd  -0.926                                 1.35
100/011/002  uuuuduud  -0.874                                 1.29
100/010/001  uddu      0.003                                  1.28
101/011/002  uuuudddd  0.876                                  1.38
101/011/002  udduduud  0.877                                  1.38
101/010/002  uuuudddd  1.026                                  1.31
101/010/002  udduduud  1.029                                  1.31
100/011/002  udduduud  12.700                                 1.37
100/020/001  uududdud  12.700                                 1.37
100/011/002  uuuudddd  12.704                                 1.36
100/010/001  uuud      13.478                                 1.28
101/011/002  uuuddddu  13.567                                 1.38
100/011/002  ududdudu  13.628                                 1.36

The order that is called the lowest from here on, polymorph S96
udduduud in 100/020/001

Heisenberg fit, E = −Σ J s·s′ over pairs of unit spins within 11.0 Å, polymorph S96: 33 orders, rms energy 19.332 meV, rms miss of an order that is left out 0.145 meV
pair   distance (Å)  pairs a cell  J (meV)         error (meV)
Cr–Cr  3.67–3.71     2             6.894           0.013
Cr–Cr  6.17–6.17     1             0.105           0.036
Cr–Cr  6.46–6.46     1             0.046           0.036
Cr–Cr  7.07–7.07     1             -0.318          0.021
Cr–Cr  7.14–7.14     1             0.112           0.021
Cr–Cr  7.67–7.67     4             0.139           0.005
Cr–Cr  8.39–8.39     1             0.023           0.032
Cr–Cr  8.46–8.46     4             -0.081          0.005
Cr–Cr  8.53–8.53     1             0.018           0.030
Cr–Cr  9.11–9.11     4             0.004           0.005
Cr–Cr  9.86–9.86     1             not determined
Cr–Cr  10.01–10.01   1             not determined
Cr–Cr  10.18–10.18   1             not determined
Cr–Cr  10.33–10.33   1             not determined
Cr–Cr  10.46–10.49   2             0.000           0.012

Our DFT code, HSE06, polymorph S96, the lowest order, run in supercell 100/020/001
Crystal: 104 atoms, lattice volume = 3104.581 Å³
Magnetization: 0.0000 μB (444.0000 up, 444.0000 down)
Absolute magnetization: 28.7553 μB (∫|ρ↑−ρ↓|, with the PAW one-centre terms)
E sigma→0 (E₀):  -305212.103728 eV

Our DFT code, HSE06, polymorph S96, a rival (uuuudddd in 100/020/001), run in supercell 100/020/001
Crystal: 104 atoms, lattice volume = 3104.581 Å³
Magnetization: 0.0000 μB (444.0000 up, 444.0000 down)
Absolute magnetization: 28.7554 μB (∫|ρ↑−ρ↓|, with the PAW one-centre terms)
E sigma→0 (E₀):  -305212.103718 eV

That rival above the lowest order, polymorph S96. It is the closest among the orders that fit one supercell with the lowest, kept their moments before the hybrid and differ from it in the fitted pairs' alignments. The hybrid's difference is rounded to a hundredth of a meV
functional  meV a primitive cell
r²SCAN+U    0.004
HSE06       0.000

Classical Monte Carlo on the fitted couplings, without anisotropy, polymorph S96. Those that aren't determined keep the damped fit's own values. The order parameter m is the root of the spins' share in their strongest wavevector, and the other columns are the largest cell's. χ is from the net moment's mean square with nothing subtracted, so in a cell with a net moment it grows with the cell
T (K)  m, 384 spins  m, 1600 spins  m, 3584 spins  C (k_B a spin)  χ (μB/T a spin)  net moment / saturation  wavevector
1.14   0.552         0.531          0.460          0.86            3.57             0.025                    0 0.5 0.25
1.51   0.560         0.429          0.377          0.91            2.49             0.023                    0 0.5 0
2      0.555         0.417          0.422          1.02            1.71             0.022                    0 0.5 0.25
2.48   0.485         0.418          0.396          0.79            1.64             0.025                    0 0.5 0.25
3.29   0.416         0.367          0.304          0.86            1.15             0.024                    0 0.5 0.5
4.37   0.314         0.201          0.160          0.88            0.674            0.021                    0 0.5 0.25
5.4    0.257         0.155          0.114          0.71            0.626            0.022                    0 0.5 0.25
7.17   0.234         0.133          0.095          0.62            0.405            0.021                    0 0.5 0.25

Peaks in that Monte Carlo, polymorph S96
spins  peak of m's variance (K)  maximum of smoothed C (K)  its height (k_B a spin)
384    0.87                      0.858                      1.07
1600   1.19                      0.602                      1.16
3584   3.73                      0.694                      1.14
peak of m's variance for 8 sets of couplings drawn from the fit's errors, each cooled through half as many temperatures, 384 spins (K): 3.53, 1.13, 0.7, 1.29, 1.25, 3.78, 3.5, 1.66
their standard deviation (K): 1.27
m at the lowest temperature (0.602 K), from the smallest cell to the largest: 0.617, 0.560, 0.547
the largest cell's strongest wavevector at the 27 temperatures below the peak: 0 0.5 0.25 at 14; 0 0.5 0.5 at 12; 0 0.5 0 at 1
its highest m there: 0.595, too low to establish an order with one wavevector

The lowest order after its own relaxation in r²SCAN+U+D4, polymorph S96. A supercell has its own k-mesh, so this energy doesn't compare with the primitive cell's
state         atoms  volume (Å³ an atom)  space group  E (eV)         gap (eV)  moments (μB)
lowest order  104    29.852               P1           -305925.69628  1.338     Cr +2.67,-2.66,-2.64,+2.70,-2.67,+2.66,+2.64,-2.70



Our DFT code, the lowest of the runs with spin–orbit coupling, polymorph S96. Fully relativistic potentials give this energy a zero of its own.
  R²SCAN+U gives a shell that isn't half full too little orbital moment, in an f shell by several times, so its orbital and total
  moments here are unreliable
Magnetization: |M| = 0.0000 μB,  M = (-0.0000, +0.0000, -0.0000) μB
E sigma→0 (E₀):  -305605.766521 eV
--- Hubbard shell moments (per corrected site; Tr N in electrons; μ in μ_B) ---
  shell 0 (Cr): Tr N=4.4071  μ_S=(+2.8263, -1.6028, +0.0115)  μ_L=(-0.0091, +0.0040, -0.0041)  μ=(+2.8172, -1.5988, +0.0074)
  shell 1 (Cr): Tr N=4.4005  μ_S=(-2.8303, +1.6051, -0.0114)  μ_L=(+0.0086, -0.0043, +0.0007)  μ=(-2.8216, +1.6008, -0.0108)
  shell 2 (Cr): Tr N=4.3939  μ_S=(-2.8217, +1.6003, -0.0114)  μ_L=(+0.0104, -0.0055, +0.0006)  μ=(-2.8113, +1.5947, -0.0108)
  shell 3 (Cr): Tr N=4.4144  μ_S=(+2.8361, -1.6084, +0.0115)  μ_L=(-0.0070, +0.0030, -0.0041)  μ=(+2.8291, -1.6054, +0.0074)
  shell 4 (Cr): Tr N=4.4071  μ_S=(-2.8263, +1.6028, -0.0115)  μ_L=(+0.0091, -0.0040, +0.0041)  μ=(-2.8172, +1.5988, -0.0074)
  (the other shells' lines are left out)



Our DFT code, high-frequency dielectric tensor by linear response in HSE06, polymorph S96, and the hybrid's share of exact exchange
  3.355   -0.185   -0.130
 -0.185    3.126    0.111
 -0.130    0.111    3.169
3 / trace = 3 / 9.649 = 0.311
Our DFT code warned that the k-mesh looks too coarse for this response.

On the structure relaxed in r2SCAN+EpsX+D4, polymorph S96 (104 atoms, P1, 29.287 Å³ an atom). The gaps are between the points of a coarse k-mesh, and so are upper limits
method and order                E (eV)         gap (eV)  net moment (μB)  moments (μB)
r2SCAN+EpsX+D4, lowest order    -305871.37356  4.369     0.0              Cr +2.53,-2.53,-2.51,+2.56,-2.53,+2.53,+2.51,-2.56
r2SCAN+EpsX+D4, parallel spins  -305871.37271  4.332     24.0             Cr +2.53,+2.53,+2.51,+2.56,+2.53,+2.53,+2.51,+2.56
HSE06+D4, lowest order          -305235.77826  2.858     0.0              Cr +2.50,-2.50,-2.48,+2.52,-2.50,+2.50,+2.48,-2.52

The lowest order's own cell after that relaxation, and its moments over 0.3 μB, polymorph S96
a =   7.7111   0.0017  -0.0064  (Å; length 7.711)
b =  -1.4747  15.6234   0.0118  (Å; length 15.693)
c =   0.2636   4.1391  25.2847  (Å; length 25.623)
element  fractional position   moment (μB)
Cr       0.8769 0.2106 0.4506  +2.53
Cr       0.1129 0.2920 0.0475  -2.53
Cr       0.3625 0.2095 0.9468  -2.51
Cr       0.5982 0.2899 0.5433  +2.56
Cr       0.3769 0.7106 0.4506  -2.53
Cr       0.6129 0.7920 0.0475  +2.53
Cr       0.8625 0.7095 0.9468  +2.51
Cr       0.0982 0.7899 0.5433  -2.56

Starting structure, polymorph S98, as r²SCAN+rVV10 relaxed it
atoms  volume (Å³ an atom)
52     30.672

Our DFT code, linear response in r²SCAN+U, polymorph S98, in a first state, with U in = Cr 4.0 eV, cell repeated 1×1×1
Crystal: 52 atoms, lattice volume = 1594.945 Å³
Cr (atom 8 and its equivalents): n₀ = 4.4233, χ₀ = -0.3132 eV⁻¹, χ = -0.1455 eV⁻¹, U = 3.680 eV
Cr (atom 9 and its equivalents): n₀ = 4.4153, χ₀ = -0.3114 eV⁻¹, χ = -0.1454 eV⁻¹, U = 3.667 eV
Cr (atom 10 and its equivalents): n₀ = 4.4155, χ₀ = -0.3114 eV⁻¹, χ = -0.1454 eV⁻¹, U = 3.667 eV
Cr (atom 11 and its equivalents): n₀ = 4.4087, χ₀ = -0.3101 eV⁻¹, χ = -0.1453 eV⁻¹, U = 3.657 eV

Our DFT code, linear response in r²SCAN+U, polymorph S98, in the lowest state of the search below, with U in = Cr 3.67 eV, cell repeated 1×1×1
Crystal: 52 atoms, lattice volume = 1594.945 Å³
Cr (atom 8 and its equivalents): n₀ = 4.4305, χ₀ = -0.3176 eV⁻¹, χ = -0.1468 eV⁻¹, U = 3.665 eV
Cr (atom 9 and its equivalents): n₀ = 4.4226, χ₀ = -0.3156 eV⁻¹, χ = -0.1466 eV⁻¹, U = 3.653 eV
Cr (atom 10 and its equivalents): n₀ = 4.4227, χ₀ = -0.3156 eV⁻¹, χ = -0.1466 eV⁻¹, U = 3.653 eV
Cr (atom 11 and its equivalents): n₀ = 4.4160, χ₀ = -0.3142 eV⁻¹, χ = -0.1465 eV⁻¹, U = 3.643 eV

U by element, polymorph S98. The U used comes from the state before the last search, as the mean over that element's sites, and the last column is how far it moves when recalculated in that search's lowest state
element  U used (eV)  from             change (eV)
Cr       3.67         linear response  -0.02

Occupation-matrix control in r²SCAN+U, polymorph S98, Cr with 3 electrons: 12 of 12 starts converged (the shell has 10 high-spin fillings), and the lowest 10 are listed
start                  above lowest (eV an ion)  gap (eV)  moments (μB)
↑ xz yz xy, ↓ none     0.0000                    1.56      Cr |m| 2.59 to 2.65
↑ yz x2-y2 xy, ↓ none  0.0000                    1.56      Cr |m| 2.59 to 2.65
↑ xz x2-y2 xy, ↓ none  0.0000                    1.56      Cr |m| 2.59 to 2.65
↑ xz yz x2-y2, ↓ none  0.0000                    1.56      Cr |m| 2.59 to 2.65
↑ z2 yz xy, ↓ none     0.0000                    1.56      Cr |m| 2.59 to 2.65
↑ z2 xz xy, ↓ none     0.0000                    1.56      Cr |m| 2.59 to 2.65
↑ z2 xz yz, ↓ none     0.0000                    1.57      Cr |m| 2.59 to 2.65
↑ z2 x2-y2 xy, ↓ none  0.0000                    1.56      Cr |m| 2.59 to 2.65
↑ z2 yz x2-y2, ↓ none  0.0000                    1.56      Cr |m| 2.59 to 2.65
↑ yz xy, ↓ xy          1.2519                    1.57      Cr |m| 0.94 to 0.96

Our DFT code, U-ramping in r²SCAN+U, polymorph S98 (some columns)
ramp step   1: up U = 0.0000 eV  F+E_penalty+E_count = -152966.03679399 eV  (n_scf = 19, accepted)
ramp step   2: up U = 0.2500 eV  F+E_penalty+E_count = -152965.47137567 eV  (n_scf = 11, accepted)
ramp step   3: up U = 0.5000 eV  F+E_penalty+E_count = -152964.90983722 eV  (n_scf = 11, accepted)
ramp step   4: up U = 1.0000 eV  F+E_penalty+E_count = -152963.79835691 eV  (n_scf = 12, accepted)
ramp step   5: up U = 1.5000 eV  F+E_penalty+E_count = -152962.70232433 eV  (n_scf = 11, accepted)
ramp step   6: up U = 2.2500 eV  F+E_penalty+E_count = -152961.08741680 eV  (n_scf = 12, accepted)
ramp step   7: up U = 3.0000 eV  F+E_penalty+E_count = -152959.50814584 eV  (n_scf = 12, accepted)
ramp step   8: up U = 3.6700 eV  F+E_penalty+E_count = -152958.12858941 eV  (n_scf = 13, accepted)

The routes to the ground state at that U, polymorph S98. Each is named for its start, which the run is free to leave. The fillings tried have the nominal charge's count of electrons, or one within an electron of it. Where none of them beat the state that the search began with, an element's lowest filling is that state's
route                          E (eV)         gap (eV)  moments (μB)
lowest of all                  -152958.12937  1.638     Cr +2.65,-2.62,-2.62,+2.59
each element's lowest filling  -152958.12859  1.564     Cr +2.65,+2.62,+2.62,+2.59
Our code's search              -152958.12937  1.638     Cr +2.65,-2.62,-2.62,+2.59
U-ramping                      -152958.12859  1.563     Cr +2.65,+2.62,+2.62,+2.59

Unlike fillings after relaxation of the cell and atoms in r²SCAN+U+D4, polymorph S98. The spin orders are calculated on filling 1
state      atoms  volume (Å³ an atom)  space group  E (eV)         gap (eV)  moments (μB)
filling 1  52     31.4                 P1           -152962.84816  1.383     Cr +2.69,+2.66,+2.67,+2.64
filling 2  52     31.311               P1           -152957.79485  1.443     Cr +0.98,+0.96,+0.96,+0.95

The same in HSE06+D4, polymorph S98
state      E (eV)         gap (eV)  moments (μB)
filling 1  -152617.60065  2.641     Cr +2.58,+2.55,+2.55,+2.53
filling 2  -152613.1269   3.06      Cr +0.88,+0.87,+0.87,+0.86

The primitive cell to which the supercells and wavevectors below refer, and its spins, polymorph S98
a =  -7.8775   0.0379  -0.0535  (Å; length 7.878)
b =   1.0776   7.4832 -13.3471  (Å; length 15.340)
c =   0.3542 -15.4850  -0.0649  (Å; length 15.489)
element  fractional position   moment (μB)
Cr       0.7355 0.2019 0.8945  +2.69
Cr       0.5561 0.7884 0.1030  +2.67
Cr       0.2351 0.7026 0.8951  +2.67
Cr       0.0575 0.2877 0.1021  +2.64

Collinear spin orders in r²SCAN+U, polymorph S98: the lowest 14 of 30, each against parallel spins in its own supercell (rows of the matrix on the primitive cell)
supercell    spins     above parallel (meV a primitive cell)  gap (eV)
100/010/001  uddu      -0.628                                 1.45
100/010/002  uudddduu  -0.623                                 1.46
101/011/002  uduududd  2.179                                  1.47
110/020/001  uuuddddu  2.184                                  1.47
101/010/002  uududdud  2.462                                  1.44
101/010/002  uduududd  2.600                                  1.44
110/020/001  udddduuu  2.873                                  1.41
101/011/002  uududdud  2.881                                  1.41
100/011/002  uuuddddu  13.311                                 1.43
100/020/001  udddduuu  13.357                                 1.43
100/010/001  uuud      13.373                                 1.39
100/010/001  uduu      13.406                                 1.38
100/010/001  uddd      13.509                                 1.42
100/010/001  uudu      13.519                                 1.41

The order that is called the lowest from here on, polymorph S98
uddu in 100/010/001

Heisenberg fit, E = −Σ J s·s′ over pairs of unit spins within 11.25 Å, polymorph S98: 30 orders, rms energy 18.232 meV, rms miss of an order that is left out 0.044 meV
pair   distance (Å)  pairs a cell  J (meV)         error (meV)
Cr–Cr  3.68–3.68     2             6.589           0.003
Cr–Cr  6.19–6.20     2             0.295           0.030
Cr–Cr  7.88–7.88     4             0.208           0.001
Cr–Cr  8.17–8.17     1             -0.002          0.006
Cr–Cr  8.20–8.20     1             0.004           0.006
Cr–Cr  8.40–8.41     4             -0.113          0.002
Cr–Cr  8.46–8.46     2             0.062           0.003
Cr–Cr  8.83–8.84     3             0.014           0.003
Cr–Cr  8.85–8.85     1             -0.021          0.006
Cr–Cr  9.83–9.84     2             0.001           0.003
Cr–Cr  10.62–10.63   2             not determined
Cr–Cr  10.74–10.76   2             -0.005          0.003
Cr–Cr  10.78–10.79   2             -0.002          0.003

Our DFT code, HSE06, polymorph S98, the lowest order, run in supercell 100/010/002
Crystal: 104 atoms, lattice volume = 3265.621 Å³
Magnetization: 0.0000 μB (444.0000 up, 444.0000 down)
Absolute magnetization: 28.7548 μB (∫|ρ↑−ρ↓|, with the PAW one-centre terms)
E sigma→0 (E₀):  -305212.734303 eV

Our DFT code, HSE06, polymorph S98, a rival (uudddduu in 100/010/002), run in supercell 100/010/002
Crystal: 104 atoms, lattice volume = 3265.621 Å³
Magnetization: 0.0000 μB (444.0000 up, 444.0000 down)
Absolute magnetization: 28.7551 μB (∫|ρ↑−ρ↓|, with the PAW one-centre terms)
E sigma→0 (E₀):  -305212.734291 eV

That rival above the lowest order, polymorph S98. It is the closest among the orders that fit one supercell with the lowest, kept their moments before the hybrid and differ from it in the fitted pairs' alignments. The hybrid's difference is rounded to a hundredth of a meV
functional  meV a primitive cell
r²SCAN+U    0.005
HSE06       0.010

Classical Monte Carlo on the fitted couplings, without anisotropy, polymorph S98. Those that aren't determined keep the damped fit's own values. The order parameter m is the root of the spins' share in their strongest wavevector, and the other columns are the largest cell's. χ is from the net moment's mean square with nothing subtracted, so in a cell with a net moment it grows with the cell
T (K)  m, 384 spins  m, 1440 spins  m, 3584 spins  C (k_B a spin)  χ (μB/T a spin)  net moment / saturation  wavevector
0.841  0.840         0.818          0.865          0.87            0.947            0.011                    0 0 0
1.12   0.701         0.768          0.817          0.94            0.915            0.012                    0 0 0
1.48   0.659         0.574          0.677          1.11            0.839            0.014                    0 0 0
1.97   0.662         0.518          0.585          1.00            1.02             0.017                    0 0 0
2.43   0.517         0.492          0.370          1.19            0.957            0.019                    0 0 0
3.23   0.428         0.279          0.213          1.25            1.18             0.024                    0 0 0.25
4.28   0.325         0.203          0.135          0.99            1.19             0.027                    0 0.125 0.75
5.29   0.289         0.169          0.113          0.80            0.941            0.027                    0 0 0.25

Peaks in that Monte Carlo, polymorph S98
spins  peak of m's variance (K)  maximum of smoothed C (K)  its height (k_B a spin)
384    2.12                      2.8                        1.24
1440   2.37                      3.46                       1.22
3584   2.76                      2.61                       1.23
peak of m's variance for 8 sets of couplings drawn from the fit's errors, each cooled through half as many temperatures, 384 spins (K): 1.22, 1.24, 2.84, 2.83, 2.87, 2.91, 2.87, 2.88
their standard deviation (K): 0.76
m at the lowest temperature (0.591 K), from the smallest cell to the largest: 0.851, 0.886, 0.874
the largest cell's strongest wavevector at the 23 temperatures below the peak: 0 0 0 at 22; 0 0 0.125 at 1
its highest m there: 0.894

The lowest order after its own relaxation in r²SCAN+U+D4, polymorph S98
state         atoms  volume (Å³ an atom)  space group  E (eV)         gap (eV)  moments (μB)
lowest order  52     31.4                 P1           -152962.84894  1.45      Cr +2.69,-2.67,-2.67,+2.64



Our DFT code, the lowest of the runs with spin–orbit coupling, polymorph S98. Fully relativistic potentials give this energy a zero of its own.
  R²SCAN+U gives a shell that isn't half full too little orbital moment, in an f shell by several times, so its orbital and total
  moments here are unreliable
Magnetization: |M| = 0.0003 μB,  M = (+0.0001, -0.0002, +0.0002) μB
E sigma→0 (E₀):  -152803.112245 eV
--- Hubbard shell moments (per corrected site; Tr N in electrons; μ in μ_B) ---
  shell 0 (Cr): Tr N=4.4104  μ_S=(+3.0559, +0.6873, -0.9075)  μ_L=(-0.0078, -0.0017, +0.0027)  μ=(+3.0481, +0.6856, -0.9048)
  shell 1 (Cr): Tr N=4.4027  μ_S=(-3.0459, -0.6851, +0.9046)  μ_L=(+0.0099, +0.0025, -0.0033)  μ=(-3.0359, -0.6826, +0.9013)
  shell 2 (Cr): Tr N=4.4029  μ_S=(-3.0460, -0.6851, +0.9046)  μ_L=(+0.0099, +0.0024, -0.0033)  μ=(-3.0361, -0.6826, +0.9013)
  shell 3 (Cr): Tr N=4.3965  μ_S=(+3.0365, +0.6829, -0.9019)  μ_L=(-0.0121, -0.0030, +0.0038)  μ=(+3.0244, +0.6799, -0.8980)



Our DFT code, high-frequency dielectric tensor by linear response in HSE06, polymorph S98, and the hybrid's share of exact exchange
  3.286    0.173    0.016
  0.173    3.000    0.076
  0.016    0.076    2.892
3 / trace = 3 / 9.178 = 0.327
Our DFT code warned that the k-mesh looks too coarse for this response.

On the structure relaxed in r2SCAN+EpsX+D4, polymorph S98 (52 atoms, P1, 30.719 Å³ an atom). The gaps are between the points of a coarse k-mesh, and so are upper limits
method and order                E (eV)         gap (eV)  net moment (μB)  moments (μB)
r2SCAN+EpsX+D4, lowest order    -152933.94744  4.587     0.0              Cr +2.55,-2.53,-2.53,+2.51
r2SCAN+EpsX+D4, parallel spins  -152933.94742  4.508     12.0             Cr +2.55,+2.53,+2.53,+2.51
HSE06+D4, lowest order          -152617.71059  2.927     0.0              Cr +2.52,-2.50,-2.49,+2.48

The lowest order's own cell after that relaxation, and its moments over 0.3 μB, polymorph S98
a =  -7.9252   0.0535  -0.0714  (Å; length 7.926)
b =   1.0374   7.4499 -13.1293  (Å; length 15.131)
c =   0.3872 -15.3337  -0.0140  (Å; length 15.339)
element  fractional position   moment (μB)
Cr       0.7358 0.2028 0.8952  +2.55
Cr       0.5559 0.7878 0.1026  -2.53
Cr       0.2352 0.7029 0.8956  -2.53
Cr       0.0573 0.2874 0.1016  +2.51
